# Searches of neighbouring compositions: Li5H2NO2

DFT here is VASP in r²SCAN+rVV10. “The potential” is a learned interatomic potential.

Li5H3N2O, as DFT relaxed it:
P-1; a 3.398, b 5.895, c 8.999, α 107.6, β 99.8, γ 91.6
Li 2i 0.466 0.303 0.423
Li 2i 0.610 0.088 0.731
Li 2i 0.785 0.978 0.087
Li 2i 0.975 0.795 0.429
Li 2i 0.102 0.629 0.735
H 2i 0.407 0.428 0.862
H 2i 0.001 0.357 0.905
H 2i 0.301 0.298 0.124
N 2i 0.158 0.310 0.814
N 2i 0.341 0.167 0.177
O 1g 0.000 0.500 0.500
O 1f 0.500 0.000 0.500
Li has 4 N/O at 1.92–2.23 Å; H has 1 N at 1.02–1.03 Å.

The relaxation of Li5H3N2O on the coarser k-mesh, printed by the script:
step   energy/eV  volume/Å³  force/(eV/Å)  pressure/GPa  cycles
   1  -129.85673    168.413        0.1501         0.266       8
   2  -129.84428    165.067        0.1452         1.415       9
   3  -129.85835    168.689        0.0302        -0.193      11

VASP's OSZICAR for Li5H3N2O, on the final 7×4×3 k-mesh:
       N       E                     dE             d eps       ncg     rms          rms(c)
DAV:   1    -0.129870379857E+03   -0.12987E+03   -0.20752E+00  6400   0.114E+01    0.343E+00
DAV:   2    -0.129864475008E+03    0.59048E-02   -0.67578E-02  8432   0.197E+00    0.187E+00
DAV:   3    -0.129862974390E+03    0.15006E-02   -0.66971E-03  7240   0.591E-01    0.397E-01
DAV:   4    -0.129862935135E+03    0.39254E-04   -0.10104E-03  8432   0.322E-01    0.583E-02
DAV:   5    -0.129862895974E+03    0.39161E-04   -0.16942E-04  8176   0.906E-02    0.390E-02
DAV:   6    -0.129862840616E+03    0.55359E-04   -0.40875E-05  6944   0.573E-02    0.108E-02
DAV:   7    -0.129862838604E+03    0.20118E-05   -0.14035E-05  6496   0.299E-02
   1 F= -.12986284E+03 E0= -.12986284E+03  d E =-.206938E-19

Li4HNO, as DFT relaxed it:
P-1; a 4.674, b 4.684, c 10.506, α 77.1, β 78.0, γ 90.0
Li 2i 0.194 0.642 0.940
Li 2i 0.250 0.998 0.500
Li 2i 0.304 0.080 0.061
Li 2i 0.250 0.498 0.500
Li 2i 0.353 0.620 0.273
Li 2i 0.636 0.883 0.728
Li 2i 0.853 0.608 0.273
Li 2i 0.136 0.889 0.728
H 2i 0.329 0.557 0.108
H 2i 0.174 0.168 0.892
N 2i 0.354 0.059 0.856
N 2i 0.146 0.416 0.143
O 2i 0.053 0.806 0.386
O 2i 0.447 0.692 0.614
Li has 3 or 4 N/O at 1.98–2.20 Å; H has 1 N at 1.03 Å.

The relaxation of Li4HNO on the coarser k-mesh, printed by the script:
step   energy/eV  volume/Å³  force/(eV/Å)  pressure/GPa  cycles
   1  -171.01474    217.612        0.1246         0.475       8
   2  -171.00573    221.993         0.116        -0.745      14
   3  -171.01627    218.387        0.0612        -0.063      10
   4  -171.01739    218.875        0.0401        -0.192      10
   5  -171.01866    219.015        0.0265        -0.074       9

VASP's OSZICAR for Li4HNO, on the final 5×5×3 k-mesh:
       N       E                     dE             d eps       ncg     rms          rms(c)
DAV:   1    -0.171044016526E+03   -0.17104E+03   -0.28568E+00  7360   0.115E+01    0.441E+00
DAV:   2    -0.171027564152E+03    0.16452E-01   -0.91194E-02  9464   0.205E+00    0.237E+00
DAV:   3    -0.171021179656E+03    0.63845E-02   -0.10344E-02  8928   0.688E-01    0.473E-01
DAV:   4    -0.171020270424E+03    0.90923E-03   -0.27893E-03  9624   0.449E-01    0.782E-02
DAV:   5    -0.171020233103E+03    0.37320E-04   -0.42489E-04  9632   0.156E-01    0.478E-02
DAV:   6    -0.171020170125E+03    0.62978E-04   -0.46076E-05  9144   0.769E-02    0.203E-02
DAV:   7    -0.171020185748E+03   -0.15623E-04   -0.32150E-05  8544   0.324E-02    0.937E-03
DAV:   8    -0.171020191850E+03   -0.61024E-05   -0.42670E-06  4856   0.187E-02
   1 F= -.17102019E+03 E0= -.17102019E+03  d E =-.648959E-39

Li6HNO2, as DFT relaxed it:
Cmcm; a 14.380, b 4.602, c 4.720, α 90.0, β 90.0, γ 90.0
Li 8e 0.099 0.000 0.000
Li 8e 0.084 0.500 0.000
Li 8e 0.245 0.500 0.000
H 4c 0.000 0.979 0.250
N 4c 0.000 0.244 0.750
O 8g 0.329 0.749 0.250
Li has 4 N/O at 1.95–2.16 Å; H has 1 N at 1.03 Å.

The relaxation of Li6HNO2 on the coarser k-mesh, printed by the script:
step   energy/eV  volume/Å³  force/(eV/Å)  pressure/GPa  cycles
   1  -125.16358    155.261        0.1206         0.534      10
   2  -125.15739    158.387        0.1239        -0.971      13
   3  -125.16544      156.2        0.0036        -0.021      11

VASP's OSZICAR for Li6HNO2, on the final 5×5×3 k-mesh:
       N       E                     dE             d eps       ncg     rms          rms(c)
DAV:   1    -0.125215101211E+03   -0.12522E+03   -0.30468E+00  4000   0.148E+01    0.337E+00
DAV:   2    -0.125170531944E+03    0.44569E-01   -0.10923E-01  4320   0.309E+00    0.202E+00
DAV:   3    -0.125167275061E+03    0.32569E-02   -0.23798E-02  4272   0.817E-01    0.804E-01
DAV:   4    -0.125165852932E+03    0.14221E-02   -0.56996E-03  4688   0.645E-01    0.138E-01
DAV:   5    -0.125165591425E+03    0.26151E-03   -0.82424E-04  4552   0.288E-01    0.523E-02
DAV:   6    -0.125165581167E+03    0.10259E-04   -0.12650E-04  4224   0.630E-02    0.275E-02
DAV:   7    -0.125165557695E+03    0.23472E-04   -0.32484E-05  3872   0.454E-02    0.440E-03
DAV:   8    -0.125165563907E+03   -0.62128E-05   -0.35737E-06  2192   0.182E-02    0.214E-03
DAV:   9    -0.125165564986E+03   -0.10783E-05   -0.11701E-06  2112   0.106E-02
   1 F= -.12516556E+03 E0= -.12516556E+03  d E =-.513912E-45

Li9H2NO4, as DFT relaxed it:
C2; a 17.094, b 4.624, c 3.204, α 90.0, β 99.3, γ 90.0
Li 4c 0.893 0.832 0.365
Li 4c 0.607 0.818 0.622
Li 4c 0.702 0.324 0.211
Li 2a 0.000 0.212 0.000
Li 4c 0.702 0.825 0.207
H 4c 0.513 0.179 0.271
N 2b 0.000 0.541 0.500
O 4c 0.799 0.575 0.292
O 4c 0.608 0.573 0.127
Li has 4 N/O at 1.93–2.25 Å; H has 1 N at 1.02 Å.

The relaxation of Li9H2NO4 on the coarser k-mesh, printed by the script:
step   energy/eV  volume/Å³  force/(eV/Å)  pressure/GPa  cycles
   1  -101.43943    124.427        0.1941          0.51       9
   2  -101.43317    126.932        0.1911        -0.887      13
   3  -101.44112    124.981        0.0147        -0.039      12

VASP's OSZICAR for Li9H2NO4, on the final 7×5×3 k-mesh:
       N       E                     dE             d eps       ncg     rms          rms(c)
DAV:   1    -0.101462544494E+03   -0.10146E+03   -0.15820E+00  6216   0.111E+01    0.326E+00
DAV:   2    -0.101447071124E+03    0.15473E-01   -0.62210E-02  8316   0.246E+00    0.174E+00
DAV:   3    -0.101442699808E+03    0.43713E-02   -0.64878E-03  7504   0.771E-01    0.464E-01
DAV:   4    -0.101441759953E+03    0.93985E-03   -0.18435E-03  8396   0.479E-01    0.682E-02
DAV:   5    -0.101441683346E+03    0.76608E-04   -0.19975E-04  8216   0.132E-01    0.349E-02
DAV:   6    -0.101441648680E+03    0.34665E-04   -0.45878E-05  7844   0.639E-02    0.117E-02
DAV:   7    -0.101441656884E+03   -0.82037E-05   -0.13865E-05  7232   0.312E-02    0.623E-03
DAV:   8    -0.101441659201E+03   -0.23168E-05   -0.19306E-06  3732   0.134E-02
   1 F= -.10144166E+03 E0= -.10144166E+03  d E =-.152889E-44

Li15H9N8, as DFT relaxed it:
Pc; a 7.033, b 10.049, c 7.039, α 90.0, β 90.9, γ 90.0
Li 2a 0.628 0.390 0.234
Li 2a 0.167 0.864 0.744
Li 2a 0.631 0.882 0.262
Li 2a 0.134 0.385 0.773
Li 2a 0.623 0.106 0.222
Li 2a 0.144 0.617 0.729
Li 2a 0.884 0.242 0.258
Li 2a 0.879 0.120 0.987
Li 2a 0.330 0.402 0.497
Li 2a 0.875 0.891 0.009
Li 2a 0.384 0.634 0.511
Li 2a 0.885 0.375 0.990
Li 2a 0.378 0.109 0.504
Li 2a 0.923 0.602 0.000
Li 2a 0.386 0.872 0.496
H 2a 0.780 0.550 0.242
H 2a 0.269 0.052 0.752
H 2a 0.478 0.568 0.253
H 2a 0.000 0.029 0.752
H 2a 0.121 0.198 0.894
H 2a 0.647 0.314 0.578
H 2a 0.125 0.790 0.098
H 2a 0.636 0.696 0.399
H 2a 0.521 0.258 0.407
N 2a 0.392 0.002 0.249
N 2a 0.897 0.512 0.744
N 2a 0.867 0.013 0.247
N 2a 0.374 0.504 0.748
N 2a 0.641 0.244 0.018
N 2a 0.126 0.259 0.469
N 2a 0.648 0.759 0.977
N 2a 0.127 0.743 0.513
Li has 3 to 6 N at 1.94–2.49 Å (and the next, for a site with shorter bonds, at 2.45); H has 1 N at 1.02–1.03 Å.

The relaxation of Li15H9N8 on the coarser k-mesh, printed by the script:
step   energy/eV  volume/Å³  force/(eV/Å)  pressure/GPa  cycles
   1  -365.05867    501.019        0.0913         0.266       9
   2  -365.03178    491.066        0.0946         1.183       9
   3  -365.07914    500.405        0.0834        -0.128      11
   4  -365.08235    499.533        0.1547        -0.144      11
   5  -365.08617    498.802         0.125         -0.12      11
   6    -365.089    498.744        0.1738        -0.158      11
   7  -365.09021    499.405        0.1215        -0.123      10
   8  -365.08747    498.195        0.4634        -0.258      11
   9  -365.09383    497.813        0.1204        -0.181       9
  10  -365.08825    497.355         0.512        -0.162      11
  11  -365.09717    498.109        0.1033        -0.153      10
  12  -365.09689     497.93        0.2004        -0.101      11
  13  -365.09702    497.406        0.2571        -0.197      11
  14  -365.09879    497.989        0.0619        -0.145       9
  15  -365.10068    497.801        0.0497        -0.116      11
  16  -365.10134    497.822        0.1179        -0.174       9
  17  -365.10204    497.449        0.0752        -0.131      10
  18  -365.10071    497.146        0.0655        -0.134       8
  19  -365.10211    497.003        0.0417        -0.103      11
  20  -365.09902    497.445        0.0799        -0.097      10
  21  -365.10257    497.225        0.0999        -0.109      10
  22  -365.10341     497.47        0.0129        -0.111      11

VASP's OSZICAR for Li15H9N8, on the final 4×4×3 k-mesh:
       N       E                     dE             d eps       ncg     rms          rms(c)
DAV:   1    -0.365167680858E+03   -0.36517E+03   -0.54407E+00  7725   0.112E+01    0.627E+00
DAV:   2    -0.365138871723E+03    0.28809E-01   -0.19911E-01  9765   0.184E+00    0.330E+00
DAV:   3    -0.365136616196E+03    0.22555E-02   -0.39571E-02  9225   0.639E-01    0.606E-01
DAV:   4    -0.365135796252E+03    0.81994E-03   -0.91471E-03  9645   0.459E-01    0.134E-01
DAV:   5    -0.365135583086E+03    0.21317E-03   -0.10767E-03  9690   0.161E-01    0.626E-02
DAV:   6    -0.365135531049E+03    0.52037E-04   -0.10264E-04  8640   0.486E-02    0.200E-02
DAV:   7    -0.365135486766E+03    0.44282E-04   -0.96014E-06  5310   0.203E-02    0.491E-03
DAV:   8    -0.365135478641E+03    0.81248E-05   -0.46198E-06  4785   0.108E-02
   1 F= -.36513548E+03 E0= -.36513548E+03  d E =-.440446E-11

The lowest states of the two searches for Li3H2NO, in the potential:
group  atoms  Å³/atom  meV/atom
P21       14     7.61       0.0
P21       14     7.61       0.0
P1        28     7.63       0.7
P-1       14     7.67       2.1
P-1       14     7.67       2.1
P21/c     28     7.67       2.3
P-1       14     7.58       8.3
P-1       14     7.58       8.3
P1        28     7.61       8.6
C2        14     7.58       9.3
P21       14     7.57      11.5
P21       14     7.61      17.3

The lowest of them:
P21; a 4.722, b 3.194, c 7.074, α 90.0, β 93.6, γ 90.0
Li 2a 0.077 0.287 0.642
Li 2a 0.998 0.324 0.109
Li 2a 0.515 0.336 0.116
H 2a 0.674 0.513 0.664
H 2a 0.391 0.459 0.427
N 2a 0.227 0.287 0.367
O 2a 0.241 0.327 0.894
Li has 4 N/O at 1.90–2.31 Å; H has 1 N at 1.02 Å.

The lowest states of the two searches for Li4H4N2O, in the potential:
group    atoms  Å³/atom  meV/atom
I212121     44     7.64       0.0
P1          44     7.65       2.7
P1          44     7.65       2.7
P1          44     7.64       3.1
P1          22     7.63       3.1
P1          22     7.63       3.1
P1          44     7.62       3.9
P1          44     7.67       4.9
Ccce        22     7.87       5.4
C2/c        22     7.86       5.4
Pbcn        44     7.89       5.4
P21/m       44     7.90       5.6

The lowest of them:
I212121; a 4.764, b 9.394, c 15.019, α 90.0, β 90.0, γ 90.0
Li 4a 0.959 0.500 0.750
Li 8d 0.001 0.490 0.582
Li 4c 0.500 0.250 0.922
Li 4c 0.000 0.250 0.927
Li 8d 0.502 0.497 0.932
Li 4c 0.000 0.750 0.044
H 8d 0.683 0.715 0.149
H 8d 0.559 0.362 0.695
H 8d 0.793 0.209 0.799
H 8d 0.403 0.424 0.810
N 8d 0.238 0.625 0.660
N 8d 0.729 0.383 0.656
O 4b 0.250 0.131 0.000
O 4b 0.750 0.896 0.000
Li has 4 N/O at 1.87–2.36 Å; H has 1 N at 1.02 Å.

The lowest states of the two searches for Li5H3N2O, in the potential:
group  atoms  Å³/atom  meV/atom
P-1       22     7.66       0.0
C2        22     7.65       0.3
C2        22     7.65       2.1
P-1       22     7.62       3.9
P-1       22     7.68       7.2
P1        22     7.97      12.9
P1        22     7.73      13.2
Pc        44     7.73      13.3
P1        22     7.74      13.7
P1        22     7.71      13.7
P-1       22     7.75      14.8
Cc        22     7.72      15.1

The lowest of them:
P-1; a 3.392, b 5.897, c 8.986, α 107.4, β 99.9, γ 91.4
Li 2i 0.464 0.305 0.424
Li 2i 0.607 0.084 0.730
Li 2i 0.787 0.982 0.089
Li 2i 0.975 0.795 0.429
Li 2i 0.104 0.626 0.734
H 2i 0.410 0.422 0.863
H 2i 0.995 0.357 0.901
H 2i 0.303 0.298 0.124
N 2i 0.159 0.309 0.813
N 2i 0.341 0.168 0.178
O 1g 0.000 0.500 0.500
O 1f 0.500 0.000 0.500
Li has 4 N/O at 1.91–2.25 Å; H has 1 N at 1.02 Å.

The lowest states of the two searches for Li4HNO, in the potential:
group  atoms  Å³/atom  meV/atom
C2/c      28     7.77       0.0
Ibam      28     7.71       4.3
P21/m     14     7.71       5.3
P21/m     14     7.71       5.3
P21/c     28     7.71       6.2
P21/c     28     7.71       6.2
Imma      14     7.72       6.3
Imma      14     7.71       6.3
Cc        28     7.73       7.4
C2/m      14     7.71       7.4
P-1       28     7.72       7.7
P-1       14     7.72       8.5

The lowest of them:
P-1; a 4.665, b 4.674, c 10.480, α 77.1, β 78.0, γ 90.0
Li 2i 0.193 0.644 0.940
Li 2i 0.250 0.000 0.500
Li 2i 0.307 0.082 0.060
Li 2i 0.250 0.499 0.500
Li 2i 0.354 0.619 0.273
Li 2i 0.634 0.883 0.728
Li 2i 0.854 0.607 0.273
Li 2i 0.134 0.889 0.728
H 2i 0.327 0.560 0.108
H 2i 0.174 0.169 0.892
N 2i 0.353 0.059 0.857
N 2i 0.147 0.416 0.143
O 2i 0.054 0.806 0.386
O 2i 0.446 0.692 0.614
Li has 3 or 4 N/O at 1.97–2.19 Å; H has 1 N at 1.03 Å.

The lowest states of the two searches for Li6HNO2, in the potential:
group  atoms  Å³/atom  meV/atom
Cmcm      20     7.76       0.0
P-1       20     7.77       1.1
P-1       20     7.76       1.2
Cm        30     7.76       2.2
C2/m      20     7.75       2.5
P-1       20     7.78       2.7
P1        30     7.76       2.7
P-1       20     7.76       2.8
P-1       20     7.76       2.8
P-1       20     7.76       3.9
Fmm2      10     7.75       4.3
C2        20     7.77       4.5

The lowest of them:
Cmcm; a 14.362, b 4.590, c 4.710, α 90.0, β 90.0, γ 90.0
Li 8e 0.099 0.000 0.500
Li 8e 0.084 0.500 0.500
Li 8e 0.245 0.500 0.500
H 4c 0.000 0.978 0.750
N 4c 0.000 0.245 0.250
O 8g 0.329 0.749 0.750
Li has 4 N/O at 1.94–2.16 Å; H has 1 N at 1.02 Å.

The lowest states of the two searches for Li11H3N2O4, in the potential:
group  atoms  Å³/atom  meV/atom
P1        20     7.72       0.0
P1        20     7.72       2.5
P1        20     7.72       2.5
P1        20     7.72       2.6
C2/m      40     7.69       2.7
P1        20     7.71       3.2
P1        20     7.71       3.2
P1        20     7.75       5.6
P1        40     7.76       6.1
P1        60     7.77       6.1
P1        20     7.70       7.3
P1        40     7.75       8.6

The lowest of them:
P1; a 3.290, b 5.683, c 8.255, α 89.6, β 89.4, γ 89.8
Li 0.441 0.551 0.798
Li 0.953 0.995 0.791
Li 0.930 0.011 0.275
Li 0.432 0.846 0.596
Li 0.937 0.681 0.960
Li 0.436 0.855 0.112
Li 0.437 0.521 0.269
Li 0.937 0.669 0.435
Li 0.420 0.191 0.419
Li 0.447 0.190 0.954
Li 0.940 0.347 0.113
H 0.887 0.530 0.653
H 0.255 0.309 0.653
H 0.707 0.219 0.635
N 0.941 0.694 0.698
N 0.445 0.182 0.697
O 0.438 0.519 0.032
O 0.433 0.849 0.351
O 0.941 0.018 0.028
O 0.929 0.347 0.343
Li has 4 N/O at 1.88–2.29 Å; H has 1 N at 1.02 Å.

The lowest states of the two searches for Li12H4N2O5, in the potential:
group  atoms  Å³/atom  meV/atom
P-1       23     7.67       0.0
C2        23     7.68       0.8
C2        23     7.64       3.1
P1        46     7.68       6.5
P1        46     7.71      10.1
P1        46     7.72      10.4
P1        46     7.75      13.0
P1        46     7.72      14.0
P1        46     7.73      16.3
P1        23     8.75      17.1
P1        46     7.82      18.9
P1        46     7.82      19.6

The lowest of them:
P-1; a 3.224, b 7.424, c 8.026, α 69.4, β 89.6, γ 79.5
Li 2i 0.041 0.873 0.945
Li 2i 0.063 0.855 0.472
Li 2i 0.606 0.720 0.687
Li 2i 0.491 0.004 0.734
Li 2i 0.620 0.738 0.183
Li 2i 0.784 0.428 0.598
H 2i 0.348 0.588 0.036
H 2i 0.028 0.500 0.861
N 2i 0.187 0.582 0.147
O 1d 0.500 0.000 0.000
O 2i 0.641 0.711 0.433
O 2i 0.953 0.124 0.296
Li has 4 N/O at 1.92–2.17 Å; H has 1 N at 1.02 Å.

The lowest states of the two searches for Li9H2NO4, in the potential:
group  atoms  Å³/atom  meV/atom
C2        16     7.78       0.0
C2        16     7.78       0.0
P1        16     7.70       8.8
P1        32     7.83      10.9
P-1       64     7.84      13.9
Cc        64     7.80      13.9
C2        32     7.80      14.1
P1        32     7.79      15.8
P1        48     7.80      16.1
P1        64     7.77      16.6
P1        64     7.77      16.6
P21       64     7.77      16.6

The lowest of them:
C2; a 17.059, b 4.618, c 3.202, α 90.0, β 99.4, γ 90.0
Li 4c 0.893 0.833 0.368
Li 4c 0.607 0.818 0.620
Li 4c 0.702 0.324 0.210
Li 2a 0.000 0.210 0.000
Li 4c 0.702 0.826 0.206
H 4c 0.512 0.177 0.269
N 2b 0.000 0.540 0.500
O 4c 0.799 0.575 0.293
O 4c 0.608 0.573 0.125
Li has 4 N/O at 1.92–2.26 Å; H has 1 N at 1.02 Å.

The lowest states of the two searches for Li2HN, in the potential:
group  atoms  Å³/atom  meV/atom
Pnma      16     8.18       0.0
Pnma      16     8.18       0.0
P1        32     8.36       1.3
C2/m       8     8.44       2.8
C2/m       8     8.44       2.8
P-1        8     8.47       2.9
P-1        8     8.46       2.9
C2/c      16     8.48       2.9
P-1       32     8.49       3.0
P-1       64     8.51       3.0
P-1       64     8.53       3.1
P-1       16     8.61       3.2

The lowest of them:
Pnma; a 7.627, b 3.565, c 4.814, α 90.0, β 90.0, γ 90.0
Li 4c 0.397 0.250 0.034
Li 4c 0.700 0.750 0.418
H 4c 0.075 0.250 0.096
N 4c 0.646 0.250 0.222
Li has 3 or 4 N at 1.88–2.25 Å; H has 1 N at 1.03 Å.
